# A comparison of methods: ScTl8FeBr12Cl2

The nominal charges in ScTl8FeBr12Cl2 are Sc +3, Tl +1, Fe +3, Br -1 and Cl -1.

VASP's OUTCAR for polymorph F2, relaxed in r2SCAN+D3(BJ)
  FREE ENERGIE OF THE ION-ELECTRON SYSTEM (eV)
  ---------------------------------------------------
  free  energy   TOTEN  =     -1312.12310802 eV
  energy  without entropy=    -1312.12310802  energy(sigma->0) =    -1312.12310802
 Edisp (eV)   -5.69540
  in kB       0.28573    -0.81409     0.72209    -0.04385     0.01399    -0.01502
  external pressure =        0.06 kB  Pullay stress =        0.00 kB
 VOLUME and BASIS-vectors are now :
 -----------------------------------------------------------------------------
  energy-cutoff  :      600.00
  volume of cell :     1550.08
      direct lattice vectors                 reciprocal lattice vectors
     9.328580457 -0.009790666 -0.004789918     0.107197211 -0.000166842 -0.000116390
     0.018912306 12.149234512  0.002964571     0.000071052  0.082316893 -0.029880418
     0.022578766  4.965051242 13.678161995     0.000037524 -0.000017900  0.073115673
  length of vectors
     9.328586825 12.149249594 14.551438389     0.107197404  0.087572343  0.073115685

VASP's OUTCAR for polymorph F2, relaxed in r2SCAN+D4
  FREE ENERGIE OF THE ION-ELECTRON SYSTEM (eV)
  ---------------------------------------------------
  free  energy   TOTEN  =     -1311.33528950 eV
  energy  without entropy=    -1311.33528950  energy(sigma->0) =    -1311.33528950
  Edisp (eV):   -4.89474
  in kB      -1.35554    -2.28605    -1.04357    -0.00296     0.02750    -0.00553
  external pressure =       -1.56 kB  Pullay stress =        0.00 kB
 VOLUME and BASIS-vectors are now :
 -----------------------------------------------------------------------------
  energy-cutoff  :      600.00
  volume of cell :     1578.62
      direct lattice vectors                 reciprocal lattice vectors
     9.352146591  0.000000000  0.000000000     0.106927323 -0.000135086 -0.000084619
     0.015426655 12.210940405 -0.000000000     0.000000000  0.081893775 -0.029483858
     0.017226926  4.976803254 13.823469158    -0.000000000  0.000000000  0.072340741
  length of vectors
     9.352146591 12.210950150 14.692078374     0.106927442  0.087039578  0.072340741

VASP's OUTCAR for polymorph F1, relaxed in r2SCAN+D3(BJ)
  FREE ENERGIE OF THE ION-ELECTRON SYSTEM (eV)
  ---------------------------------------------------
  free  energy   TOTEN  =     -1312.21910781 eV
  energy  without entropy=    -1312.21910781  energy(sigma->0) =    -1312.21910781
 Edisp (eV)   -5.71229
  in kB      -2.71996    -1.70828    -1.54566     0.00000     0.00000    -0.03110
  external pressure =       -1.99 kB  Pullay stress =        0.00 kB
 VOLUME and BASIS-vectors are now :
 -----------------------------------------------------------------------------
  energy-cutoff  :      600.00
  volume of cell :     1546.09
      direct lattice vectors                 reciprocal lattice vectors
    -7.155183235  0.000000000 -0.022018138    -0.139759186  0.000000000  0.000117417
    -0.011336082  0.000000000-13.493134133     0.000228059  0.000000000 -0.074111958
     0.000000000-16.014042466  0.000000000     0.000000000 -0.062445195  0.000000000
  length of vectors
     7.155217113 13.493138895 16.014042466     0.139759235  0.074112309  0.062445195

VASP's OUTCAR for polymorph F1, relaxed in r2SCAN+D4
  FREE ENERGIE OF THE ION-ELECTRON SYSTEM (eV)
  ---------------------------------------------------
  free  energy   TOTEN  =     -1311.38975777 eV
  energy  without entropy=    -1311.38975777  energy(sigma->0) =    -1311.38975777
  Edisp (eV):   -4.83743
  in kB      -2.01066    -0.96397    -0.79482     0.00000     0.00000    -0.02951
  external pressure =       -1.26 kB  Pullay stress =        0.00 kB
 VOLUME and BASIS-vectors are now :
 -----------------------------------------------------------------------------
  energy-cutoff  :      600.00
  volume of cell :     1546.98
      direct lattice vectors                 reciprocal lattice vectors
    -7.190080395  0.000000000 -0.010182484    -0.139079366  0.000000000 -0.000802984
     0.077702553  0.000000000-13.458332448     0.000105227  0.000000000 -0.074302803
     0.000000000-15.986572280  0.000000000     0.000000000 -0.062552496  0.000000000
  length of vectors
     7.190087605 13.458556756 15.986572280     0.139081684  0.074302877  0.062552496

VASP's OUTCAR for polymorph F3, relaxed in r2SCAN+D3(BJ)
  FREE ENERGIE OF THE ION-ELECTRON SYSTEM (eV)
  ---------------------------------------------------
  free  energy   TOTEN  =     -1311.98616185 eV
  energy  without entropy=    -1311.98616185  energy(sigma->0) =    -1311.98616185
 Edisp (eV)   -5.56765
  in kB      -1.73667    -1.80969    -1.60293    -0.00300     0.04304     0.01514
  external pressure =       -1.72 kB  Pullay stress =        0.00 kB
 VOLUME and BASIS-vectors are now :
 -----------------------------------------------------------------------------
  energy-cutoff  :      600.00
  volume of cell :     1600.89
      direct lattice vectors                 reciprocal lattice vectors
     7.852809157 -0.007454906 -0.003561272     0.127341525 -0.000588812 -0.001943286
     0.062679300 13.591086268 -0.010763762     0.000057493  0.073555828 -0.027201694
     0.254471744  5.545142855 14.995103177     0.000030284  0.000052660  0.066668450
  length of vectors
     7.852813503 13.591235062 15.989574241     0.127357712  0.078424456  0.066668478

VASP's OUTCAR for polymorph F3, relaxed in r2SCAN+D4
  FREE ENERGIE OF THE ION-ELECTRON SYSTEM (eV)
  ---------------------------------------------------
  free  energy   TOTEN  =     -1311.20640083 eV
  energy  without entropy=    -1311.20640083  energy(sigma->0) =    -1311.20640083
  Edisp (eV):   -4.78344
  in kB      -1.36066    -1.40348    -1.32006     0.00068     0.03668     0.00546
  external pressure =       -1.36 kB  Pullay stress =        0.00 kB
 VOLUME and BASIS-vectors are now :
 -----------------------------------------------------------------------------
  energy-cutoff  :      600.00
  volume of cell :     1563.63
      direct lattice vectors                 reciprocal lattice vectors
     7.746600518 -0.000000000  0.000000000     0.129088882 -0.000798176 -0.001773276
     0.084195158 13.616876579 -0.000000000     0.000000000  0.073438280 -0.027646855
     0.238130246  5.580434256 14.823295226     0.000000000  0.000000000  0.067461383
  length of vectors
     7.746600518 13.617136872 15.840708124     0.129103528  0.078469928  0.067461383

VASP's OUTCAR for polymorph S703, relaxed in r2SCAN+D3(BJ)
  FREE ENERGIE OF THE ION-ELECTRON SYSTEM (eV)
  ---------------------------------------------------
  free  energy   TOTEN  =     -1311.90860791 eV
  energy  without entropy=    -1311.90860791  energy(sigma->0) =    -1311.90860791
 Edisp (eV)   -5.62644
  in kB      -1.25089    -0.98844    -0.64286     0.40177    -0.37518    -0.22798
  external pressure =       -0.96 kB  Pullay stress =        0.00 kB
 VOLUME and BASIS-vectors are now :
 -----------------------------------------------------------------------------
  energy-cutoff  :      600.00
  volume of cell :     1594.95
      direct lattice vectors                 reciprocal lattice vectors
    11.927709127 -0.076366322 -0.004748525     0.083702821 -0.019654358 -0.024464171
     2.750731555 11.789998733 -0.060532114     0.000527672  0.084520866 -0.033826906
     4.358335004  4.495372293 11.300251199     0.000038000  0.000444494  0.088302127
  length of vectors
    11.927954535 12.106785632 12.918944741     0.089392123  0.091040182  0.088303254

VASP's OUTCAR for polymorph S703, relaxed in r2SCAN+D4
  FREE ENERGIE OF THE ION-ELECTRON SYSTEM (eV)
  ---------------------------------------------------
  free  energy   TOTEN  =     -1311.13052489 eV
  energy  without entropy=    -1311.13052489  energy(sigma->0) =    -1311.13052489
  Edisp (eV):   -4.82970
  in kB      -2.02597    -1.83565    -1.43062     0.34019    -0.32508    -0.12674
  external pressure =       -1.76 kB  Pullay stress =        0.00 kB
 VOLUME and BASIS-vectors are now :
 -----------------------------------------------------------------------------
  energy-cutoff  :      600.00
  volume of cell :     1577.69
      direct lattice vectors                 reciprocal lattice vectors
    11.848063881 -0.041761552  0.008778009     0.084351443 -0.019568886 -0.024893609
     2.726007283 11.786661418 -0.028488501     0.000323558  0.084685068 -0.033829544
     4.370383199  4.489329425 11.279881363    -0.000064825  0.000229109  0.088587347
  length of vectors
    11.848140732 12.097822725 12.903102400     0.090098829  0.091192672  0.088587667

VASP's OUTCAR for polymorph S1024, relaxed in r2SCAN+D3(BJ)
  FREE ENERGIE OF THE ION-ELECTRON SYSTEM (eV)
  ---------------------------------------------------
  free  energy   TOTEN  =      -655.87223227 eV
  energy  without entropy=     -655.87223227  energy(sigma->0) =     -655.87223227
 Edisp (eV)   -2.78159
  in kB      -1.84002    -1.15710    -1.49974    -0.00645    -0.05361    -0.15248
  external pressure =       -1.50 kB  Pullay stress =        0.00 kB
 VOLUME and BASIS-vectors are now :
 -----------------------------------------------------------------------------
  energy-cutoff  :      600.00
  volume of cell :      796.85
      direct lattice vectors                 reciprocal lattice vectors
     7.524797608 -0.005979329  0.018281890     0.132885578  0.001932997  0.004073972
    -0.134746498  9.277319723 -0.006667213     0.000004478  0.107813835  0.033418786
    -0.298523846 -3.538675168 11.416317537    -0.000212798  0.000059869  0.087606912
  length of vectors
     7.524822192  9.278300616 11.955904171     0.132962064  0.112874436  0.087607191

VASP's OUTCAR for polymorph S1024, relaxed in r2SCAN+D4
  FREE ENERGIE OF THE ION-ELECTRON SYSTEM (eV)
  ---------------------------------------------------
  free  energy   TOTEN  =      -655.52807523 eV
  energy  without entropy=     -655.52807523  energy(sigma->0) =     -655.52807523
  Edisp (eV):   -2.45191
  in kB      -1.73917    -0.98682    -1.34843    -0.01116    -0.00995    -0.17927
  external pressure =       -1.36 kB  Pullay stress =        0.00 kB
 VOLUME and BASIS-vectors are now :
 -----------------------------------------------------------------------------
  energy-cutoff  :      600.00
  volume of cell :      793.58
      direct lattice vectors                 reciprocal lattice vectors
     7.525733687 -0.002654723  0.012951600     0.132870902  0.001872187  0.004165172
    -0.130655092  9.239765014  0.014810353    -0.000018933  0.108174418  0.033174381
    -0.308271809 -3.498098578 11.406360390    -0.000150847 -0.000142583  0.087622580
  length of vectors
     7.525745300  9.240700602 11.934688204     0.132949353  0.113147004  0.087622826

VASP's OUTCAR for polymorph S1024, relaxed in r2SCAN+rVV10
  FREE ENERGIE OF THE ION-ELECTRON SYSTEM (eV)
  ---------------------------------------------------
  free  energy   TOTEN  =      -645.13419949 eV
  energy  without entropy=     -645.13419949  energy(sigma->0) =     -645.13419949
  in kB      -2.02027    -1.24932    -1.75033     0.01387    -0.00717    -0.15201
  external pressure =       -1.67 kB  Pullay stress =        0.00 kB
 VOLUME and BASIS-vectors are now :
 -----------------------------------------------------------------------------
  energy-cutoff  :      600.00
  volume of cell :      767.32
      direct lattice vectors                 reciprocal lattice vectors
     7.407893389  0.007957678  0.028285842     0.134970113  0.002023560  0.004938506
    -0.134982276  9.151516562 -0.060761332    -0.000243269  0.109486415  0.032908724
    -0.363791687 -3.409125111 11.339375886    -0.000337984  0.000581628  0.088352295
  length of vectors
     7.407951665  9.152713671 11.846346437     0.135075590  0.114325493  0.088354856

VASP's OUTCAR for polymorph S1217, relaxed in r2SCAN+D3(BJ)
  FREE ENERGIE OF THE ION-ELECTRON SYSTEM (eV)
  ---------------------------------------------------
  free  energy   TOTEN  =      -655.88288184 eV
  energy  without entropy=     -655.88288184  energy(sigma->0) =     -655.88288184
 Edisp (eV)   -2.83494
  in kB      -2.19270    -1.28255    -1.58529     0.01392    -0.05009     0.01716
  external pressure =       -1.69 kB  Pullay stress =        0.00 kB
 VOLUME and BASIS-vectors are now :
 -----------------------------------------------------------------------------
  energy-cutoff  :      600.00
  volume of cell :      798.94
      direct lattice vectors                 reciprocal lattice vectors
     7.471827198 -0.009486322  0.003528422     0.133836545  0.000489443  0.000313190
    -0.034073548  9.317547464 -0.000379456     0.000120585  0.107326172  0.033199185
    -0.013873051 -3.549851302 11.475993297    -0.000041146  0.000003398  0.087139428
  length of vectors
     7.471834053  9.317609774 12.012495947     0.133837807  0.112343704  0.087139438

VASP's OUTCAR for polymorph S1217, relaxed in r2SCAN+D4
  FREE ENERGIE OF THE ION-ELECTRON SYSTEM (eV)
  ---------------------------------------------------
  free  energy   TOTEN  =      -655.52223925 eV
  energy  without entropy=     -655.52223925  energy(sigma->0) =     -655.52223925
  Edisp (eV):   -2.49328
  in kB      -1.77357    -0.77174    -1.18508     0.00760    -0.02225    -0.09436
  external pressure =       -1.24 kB  Pullay stress =        0.00 kB
 VOLUME and BASIS-vectors are now :
 -----------------------------------------------------------------------------
  energy-cutoff  :      600.00
  volume of cell :      802.86
      direct lattice vectors                 reciprocal lattice vectors
     7.522170363 -0.010591567  0.025260984     0.132941323  0.000509574 -0.000074517
    -0.035604602  9.289834835  0.007153939     0.000040468  0.107619227  0.033072563
     0.019968887 -3.529925287 11.486470724    -0.000292389 -0.000068147  0.087038509
  length of vectors
     7.522220235  9.289905819 12.016645996     0.132942320  0.112586385  0.087039027

VASP's OUTCAR for polymorph S1217, relaxed in r2SCAN+rVV10
  FREE ENERGIE OF THE ION-ELECTRON SYSTEM (eV)
  ---------------------------------------------------
  free  energy   TOTEN  =      -645.10541495 eV
  energy  without entropy=     -645.10541495  energy(sigma->0) =     -645.10541495
  in kB      -2.42203    -1.27491    -1.70350     0.00285    -0.08919     0.15000
  external pressure =       -1.80 kB  Pullay stress =        0.00 kB
 VOLUME and BASIS-vectors are now :
 -----------------------------------------------------------------------------
  energy-cutoff  :      600.00
  volume of cell :      768.55
      direct lattice vectors                 reciprocal lattice vectors
     7.363177571  0.010553563  0.006885181     0.135809713  0.000519357  0.000506639
    -0.035049136  9.202552776 -0.038285612    -0.000186929  0.108802638  0.033134470
    -0.029139595 -3.458530812 11.356506617    -0.000082968  0.000366486  0.088166645
  length of vectors
     7.363188353  9.202699160 11.871500623     0.135811651  0.113736283  0.088167446

VASP's OUTCAR for polymorph S721, relaxed in r2SCAN+D3(BJ)
  FREE ENERGIE OF THE ION-ELECTRON SYSTEM (eV)
  ---------------------------------------------------
  free  energy   TOTEN  =      -655.95232665 eV
  energy  without entropy=     -655.95232665  energy(sigma->0) =     -655.95232665
 Edisp (eV)   -2.80337
  in kB      -2.40473    -1.45838    -1.92755    -0.11695    -0.00014    -0.28398
  external pressure =       -1.93 kB  Pullay stress =        0.00 kB
 VOLUME and BASIS-vectors are now :
 -----------------------------------------------------------------------------
  energy-cutoff  :      600.00
  volume of cell :      790.70
      direct lattice vectors                 reciprocal lattice vectors
     7.208501875 -0.027696353 -0.072515445     0.138585439 -0.005815879 -0.011659881
     0.392019782  9.408339171 -0.033407673     0.000164789  0.106195962 -0.024179150
     1.090266432  2.648033614 11.637718372     0.000864009  0.000268611  0.085785433
  length of vectors
     7.208919812  9.416562087 11.984875962     0.139196628  0.108913915  0.085790204

VASP's OUTCAR for polymorph S721, relaxed in r2SCAN+D4
  FREE ENERGIE OF THE ION-ELECTRON SYSTEM (eV)
  ---------------------------------------------------
  free  energy   TOTEN  =      -655.59314329 eV
  energy  without entropy=     -655.59314329  energy(sigma->0) =     -655.59314329
  Edisp (eV):   -2.45230
  in kB      -2.82677    -2.00338    -2.59701    -0.15611    -0.09914    -0.27208
  external pressure =       -2.48 kB  Pullay stress =        0.00 kB
 VOLUME and BASIS-vectors are now :
 -----------------------------------------------------------------------------
  energy-cutoff  :      600.00
  volume of cell :      791.68
      direct lattice vectors                 reciprocal lattice vectors
     7.149721480  0.001885767 -0.020826326     0.139846176 -0.004652115 -0.007085461
     0.314488122  9.472845975 -0.012533739    -0.000095198  0.105537458 -0.023125712
     0.677171697  2.560846604 11.683998372     0.000249169  0.000104921  0.085549702
  length of vectors
     7.149752061  9.478073155 11.980497268     0.140102815  0.108041486  0.085550130

VASP's OUTCAR for polymorph S721, relaxed in r2SCAN+rVV10
  FREE ENERGIE OF THE ION-ELECTRON SYSTEM (eV)
  ---------------------------------------------------
  free  energy   TOTEN  =      -645.23589091 eV
  energy  without entropy=     -645.23589091  energy(sigma->0) =     -645.23589091
  in kB      -2.59105    -1.51168    -1.99933    -0.15994    -0.02717    -0.38634
  external pressure =       -2.03 kB  Pullay stress =        0.00 kB
 VOLUME and BASIS-vectors are now :
 -----------------------------------------------------------------------------
  energy-cutoff  :      600.00
  volume of cell :      760.84
      direct lattice vectors                 reciprocal lattice vectors
     7.084777113  0.002365442  0.017113613     0.141166761 -0.004631968 -0.007250331
     0.306044783  9.311672928  0.009927752     0.000020815  0.107416421 -0.023464368
     0.675241214  2.520093072 11.537213902    -0.000209416 -0.000085561  0.086706985
  length of vectors
     7.084798177  9.316706214 11.828530103     0.141428699  0.109949372  0.086707280

VASP's OUTCAR for polymorph S921, relaxed in r2SCAN+D3(BJ)
  FREE ENERGIE OF THE ION-ELECTRON SYSTEM (eV)
  ---------------------------------------------------
  free  energy   TOTEN  =      -655.95395072 eV
  energy  without entropy=     -655.95395072  energy(sigma->0) =     -655.95395072
 Edisp (eV)   -2.93299
  in kB      -0.33942    -0.32553    -0.44243     0.00435     0.02618    -0.00476
  external pressure =       -0.37 kB  Pullay stress =        0.00 kB
 VOLUME and BASIS-vectors are now :
 -----------------------------------------------------------------------------
  energy-cutoff  :      600.00
  volume of cell :      754.84
      direct lattice vectors                 reciprocal lattice vectors
     8.912855823  0.017553391  0.041058493     0.112119198  0.007974373  0.013584876
    -0.656580681  9.156926468  0.043765501    -0.000265917  0.109134988  0.011066882
    -1.052492382 -0.939333951  9.237861365    -0.000497064 -0.000552483  0.108137353
  length of vectors
     8.912967678  9.180540068  9.344954312     0.113220378  0.109694996  0.108139907

VASP's OUTCAR for polymorph S921, relaxed in r2SCAN+D4
  FREE ENERGIE OF THE ION-ELECTRON SYSTEM (eV)
  ---------------------------------------------------
  free  energy   TOTEN  =      -655.48300825 eV
  energy  without entropy=     -655.48300825  energy(sigma->0) =     -655.48300825
  Edisp (eV):   -2.43614
  in kB      -1.65269    -1.72609    -1.80896     0.02882     0.01355     0.00106
  external pressure =       -1.73 kB  Pullay stress =        0.00 kB
 VOLUME and BASIS-vectors are now :
 -----------------------------------------------------------------------------
  energy-cutoff  :      600.00
  volume of cell :      758.47
      direct lattice vectors                 reciprocal lattice vectors
     8.962209486  0.019865516  0.084448713     0.111439331  0.008082092  0.012987969
    -0.657943013  9.082860584 -0.006758675    -0.000352824  0.110080509  0.011548771
    -1.013604428 -0.979614340  9.306515563    -0.001011473  0.000006606  0.107342134
  length of vectors
     8.962629363  9.106661907  9.412665410     0.112484363  0.110685216  0.107346899

VASP's OUTCAR for polymorph S921, relaxed in r2SCAN+rVV10
  FREE ENERGIE OF THE ION-ELECTRON SYSTEM (eV)
  ---------------------------------------------------
  free  energy   TOTEN  =      -645.23995715 eV
  energy  without entropy=     -645.23995715  energy(sigma->0) =     -645.23995715
  in kB      -1.99196    -1.94510    -2.16942    -0.01173     0.03704    -0.01970
  external pressure =       -2.04 kB  Pullay stress =        0.00 kB
 VOLUME and BASIS-vectors are now :
 -----------------------------------------------------------------------------
  energy-cutoff  :      600.00
  volume of cell :      736.12
      direct lattice vectors                 reciprocal lattice vectors
     8.830021802 -0.023726004 -0.055545285     0.113356558  0.008088065  0.013484111
    -0.644142480  9.065033024 -0.022308017     0.000368061  0.110368121  0.011367153
    -1.027833175 -0.944872476  9.207416279     0.000684734  0.000316196  0.108716987
  length of vectors
     8.830228380  9.087917303  9.312665546     0.114441895  0.110952556  0.108719603

VASP's OUTCAR for polymorph S1031, relaxed in r2SCAN+D3(BJ)
  FREE ENERGIE OF THE ION-ELECTRON SYSTEM (eV)
  ---------------------------------------------------
  free  energy   TOTEN  =      -655.98748283 eV
  energy  without entropy=     -655.98748283  energy(sigma->0) =     -655.98748283
 Edisp (eV)   -2.93460
  in kB      -1.11079    -1.09088    -1.31316    -0.05266    -0.01688    -0.00737
  external pressure =       -1.17 kB  Pullay stress =        0.00 kB
 VOLUME and BASIS-vectors are now :
 -----------------------------------------------------------------------------
  energy-cutoff  :      600.00
  volume of cell :      756.88
      direct lattice vectors                 reciprocal lattice vectors
     8.742135113  0.042699360  0.067559606     0.114184080  0.009801028  0.020261305
    -0.766288254  9.150336490 -0.107830233    -0.000684879  0.109457363  0.019442730
    -1.534332608 -1.690806587  9.464740806    -0.000822852  0.001177070  0.105732179
  length of vectors
     8.742500436  9.182999669  9.736237568     0.116381205  0.111172852  0.105741932

VASP's OUTCAR for polymorph S1031, relaxed in r2SCAN+D4
  FREE ENERGIE OF THE ION-ELECTRON SYSTEM (eV)
  ---------------------------------------------------
  free  energy   TOTEN  =      -655.59121238 eV
  energy  without entropy=     -655.59121238  energy(sigma->0) =     -655.59121238
  Edisp (eV):   -2.56830
  in kB      -1.30620    -1.23779    -1.42079    -0.02168     0.05498    -0.01853
  external pressure =       -1.32 kB  Pullay stress =        0.00 kB
 VOLUME and BASIS-vectors are now :
 -----------------------------------------------------------------------------
  energy-cutoff  :      600.00
  volume of cell :      779.92
      direct lattice vectors                 reciprocal lattice vectors
     8.897595094 -0.002569927 -0.022078922     0.112440651  0.008398934  0.019466368
    -0.702368847  9.230368536  0.074464651     0.000081181  0.108181875  0.020122942
    -1.510618623 -1.763436129  9.486408816     0.000261060 -0.000829638  0.105301318
  length of vectors
     8.897622859  9.257352229  9.766454209     0.114421945  0.110037527  0.105304909

VASP's OUTCAR for polymorph S1031, relaxed in r2SCAN+rVV10
  FREE ENERGIE OF THE ION-ELECTRON SYSTEM (eV)
  ---------------------------------------------------
  free  energy   TOTEN  =      -645.25927261 eV
  energy  without entropy=     -645.25927261  energy(sigma->0) =     -645.25927261
  in kB      -1.17367    -1.24259    -1.32384     0.03056    -0.03810     0.08304
  external pressure =       -1.25 kB  Pullay stress =        0.00 kB
 VOLUME and BASIS-vectors are now :
 -----------------------------------------------------------------------------
  energy-cutoff  :      600.00
  volume of cell :      734.51
      direct lattice vectors                 reciprocal lattice vectors
     8.628715006  0.021947855  0.017336418     0.115829638  0.009020265  0.019674733
    -0.701532705  9.061526480 -0.024350568    -0.000322845  0.110387949  0.020936180
    -1.456530181 -1.785867406  9.393691007    -0.000214605  0.000269503  0.106472389
  length of vectors
     8.628760335  9.088674449  9.672240346     0.117834483  0.112356251  0.106472946

VASP's OUTCAR for polymorph S940, relaxed in r2SCAN+D3(BJ)
  FREE ENERGIE OF THE ION-ELECTRON SYSTEM (eV)
  ---------------------------------------------------
  free  energy   TOTEN  =      -655.91872982 eV
  energy  without entropy=     -655.91872982  energy(sigma->0) =     -655.91872982
 Edisp (eV)   -2.81070
  in kB      -1.54910    -0.56573    -1.12758    -0.10526    -0.12097    -0.26584
  external pressure =       -1.08 kB  Pullay stress =        0.00 kB
 VOLUME and BASIS-vectors are now :
 -----------------------------------------------------------------------------
  energy-cutoff  :      600.00
  volume of cell :      789.47
      direct lattice vectors                 reciprocal lattice vectors
     7.244160098 -0.003488914 -0.024064895     0.137993890 -0.006726442 -0.013575923
     0.457159021  9.411722057 -0.016371112    -0.000035090  0.106207029 -0.025960780
     1.276170667  2.828610865 11.570282910     0.000286962  0.000136285  0.086363341
  length of vectors
     7.244200909  9.422832613 11.979194364     0.138823140  0.109333875  0.086363925

VASP's OUTCAR for polymorph S940, relaxed in r2SCAN+D4
  FREE ENERGIE OF THE ION-ELECTRON SYSTEM (eV)
  ---------------------------------------------------
  free  energy   TOTEN  =      -655.52106344 eV
  energy  without entropy=     -655.52106344  energy(sigma->0) =     -655.52106344
  Edisp (eV):   -2.39069
  in kB      -2.08544    -1.05236    -1.54615    -0.08627    -0.03260    -0.23750
  external pressure =       -1.56 kB  Pullay stress =        0.00 kB
 VOLUME and BASIS-vectors are now :
 -----------------------------------------------------------------------------
  energy-cutoff  :      600.00
  volume of cell :      783.99
      direct lattice vectors                 reciprocal lattice vectors
     7.238567472 -0.004599287 -0.015104422     0.138115938 -0.006729245 -0.013738591
     0.455358984  9.353655093 -0.003690464     0.000013464  0.106899126 -0.026098116
     1.289086731  2.825798915 11.575272023     0.000180230  0.000025301  0.086364810
  length of vectors
     7.238584692  9.364733260 11.984732226     0.138960584  0.110038789  0.086365002

VASP's OUTCAR for polymorph S940, relaxed in r2SCAN+rVV10
  FREE ENERGIE OF THE ION-ELECTRON SYSTEM (eV)
  ---------------------------------------------------
  free  energy   TOTEN  =      -645.18334611 eV
  energy  without entropy=     -645.18334611  energy(sigma->0) =     -645.18334611
  in kB      -2.59922    -1.46942    -1.98927    -0.12626    -0.07471    -0.27781
  external pressure =       -2.02 kB  Pullay stress =        0.00 kB
 VOLUME and BASIS-vectors are now :
 -----------------------------------------------------------------------------
  energy-cutoff  :      600.00
  volume of cell :      762.52
      direct lattice vectors                 reciprocal lattice vectors
     7.151414932  0.016563339  0.015213495     0.139877068 -0.006516285 -0.013870702
     0.434230006  9.298656648  0.010534650    -0.000193280  0.107581205 -0.026271087
     1.268394100  2.804106107 11.473600483    -0.000185293 -0.000090137  0.087199112
  length of vectors
     7.151450296  9.308795955 11.879197898     0.140714081  0.110742598  0.087199356

VASP's OUTCAR for TlFeBr4, relaxed in r2SCAN+D3(BJ)
  FREE ENERGIE OF THE ION-ELECTRON SYSTEM (eV)
  ---------------------------------------------------
  free  energy   TOTEN  =      -510.39793409 eV
  energy  without entropy=     -510.39793409  energy(sigma->0) =     -510.39793409
 Edisp (eV)   -2.65537
  in kB      -3.32098    -3.25098    -3.20554     0.00000     0.00000     0.00000
  external pressure =       -3.26 kB  Pullay stress =        0.00 kB
 VOLUME and BASIS-vectors are now :
 -----------------------------------------------------------------------------
  energy-cutoff  :      600.00
  volume of cell :      794.20
      direct lattice vectors                 reciprocal lattice vectors
     7.714236824  0.000000000  0.000000000     0.129630451  0.000000000  0.000000000
     0.000000000 10.153522227  0.000000000     0.000000000  0.098487990  0.000000000
     0.000000000  0.000000000 10.139635255     0.000000000  0.000000000  0.098622877
  length of vectors
     7.714236824 10.153522227 10.139635255     0.129630451  0.098487990  0.098622877

VASP's OUTCAR for TlFeBr4, relaxed in r2SCAN+D4
  FREE ENERGIE OF THE ION-ELECTRON SYSTEM (eV)
  ---------------------------------------------------
  free  energy   TOTEN  =      -510.00384975 eV
  energy  without entropy=     -510.00384975  energy(sigma->0) =     -510.00384975
  Edisp (eV):   -2.22526
  in kB      -4.27682    -4.01846    -3.98942     0.00000     0.00000     0.00000
  external pressure =       -4.09 kB  Pullay stress =        0.00 kB
 VOLUME and BASIS-vectors are now :
 -----------------------------------------------------------------------------
  energy-cutoff  :      600.00
  volume of cell :      809.56
      direct lattice vectors                 reciprocal lattice vectors
     7.759383186  0.000000000  0.000000000     0.128876223  0.000000000  0.000000000
     0.000000000 10.219165030  0.000000000     0.000000000  0.097855353  0.000000000
     0.000000000  0.000000000 10.209565030     0.000000000  0.000000000  0.097947366
  length of vectors
     7.759383186 10.219165030 10.209565030     0.128876223  0.097855353  0.097947366

VASP's OUTCAR for TlBr, relaxed in r2SCAN+D3(BJ)
  FREE ENERGIE OF THE ION-ELECTRON SYSTEM (eV)
  ---------------------------------------------------
  free  energy   TOTEN  =       -68.55395294 eV
  energy  without entropy=      -68.55395294  energy(sigma->0) =      -68.55395294
 Edisp (eV)   -0.25752
  in kB      -1.32255    -1.32255    -1.32255     0.00000     0.00000    -0.00000
  external pressure =       -1.32 kB  Pullay stress =        0.00 kB
 VOLUME and BASIS-vectors are now :
 -----------------------------------------------------------------------------
  energy-cutoff  :      600.00
  volume of cell :       62.44
      direct lattice vectors                 reciprocal lattice vectors
     3.967318843 -0.000000000  0.000000000     0.252059398  0.000000000  0.000000000
     0.000000000  3.967318843  0.000000000     0.000000000  0.252059398 -0.000000000
     0.000000000  0.000000000  3.967318843    -0.000000000  0.000000000  0.252059398
  length of vectors
     3.967318843  3.967318843  3.967318843     0.252059398  0.252059398  0.252059398

VASP's OUTCAR for TlBr, relaxed in r2SCAN+D4
  FREE ENERGIE OF THE ION-ELECTRON SYSTEM (eV)
  ---------------------------------------------------
  free  energy   TOTEN  =       -68.52398352 eV
  energy  without entropy=      -68.52398352  energy(sigma->0) =      -68.52398352
  Edisp (eV):   -0.22519
  in kB      -2.04387    -2.04387    -2.04387     0.00000     0.00000    -0.00000
  external pressure =       -2.04 kB  Pullay stress =        0.00 kB
 VOLUME and BASIS-vectors are now :
 -----------------------------------------------------------------------------
  energy-cutoff  :      600.00
  volume of cell :       63.76
      direct lattice vectors                 reciprocal lattice vectors
     3.994898638 -0.000000000  0.000000000     0.250319242  0.000000000  0.000000000
     0.000000000  3.994898638  0.000000000     0.000000000  0.250319242 -0.000000000
     0.000000000  0.000000000  3.994898638    -0.000000000  0.000000000  0.250319242
  length of vectors
     3.994898638  3.994898638  3.994898638     0.250319242  0.250319242  0.250319242

VASP's OUTCAR for ScTl3Br6, relaxed in r2SCAN+D3(BJ)
  FREE ENERGIE OF THE ION-ELECTRON SYSTEM (eV)
  ---------------------------------------------------
  free  energy   TOTEN  =      -535.89188362 eV
  energy  without entropy=     -535.89188362  energy(sigma->0) =     -535.89188362
 Edisp (eV)   -2.53809
  in kB      -1.47562    -1.47562    -1.48336     0.00000     0.00000     0.00000
  external pressure =       -1.48 kB  Pullay stress =        0.00 kB
 VOLUME and BASIS-vectors are now :
 -----------------------------------------------------------------------------
  energy-cutoff  :      600.00
  volume of cell :      635.96
      direct lattice vectors                 reciprocal lattice vectors
     0.000000000  0.000000000  7.540023940     0.000000000  0.000000000  0.132625574
     9.183912684  0.000000000  0.000000000     0.108886053  0.000000000  0.000000000
     0.000000000  9.183912684  0.000000000     0.000000000  0.108886053  0.000000000
  length of vectors
     7.540023940  9.183912684  9.183912684     0.132625574  0.108886053  0.108886053

VASP's OUTCAR for ScTl3Br6, relaxed in r2SCAN+D4
  FREE ENERGIE OF THE ION-ELECTRON SYSTEM (eV)
  ---------------------------------------------------
  free  energy   TOTEN  =      -535.52299462 eV
  energy  without entropy=     -535.52299462  energy(sigma->0) =     -535.52299462
  Edisp (eV):   -2.18761
  in kB      -0.74065    -0.74065    -0.85596     0.00000     0.00000     0.00000
  external pressure =       -0.78 kB  Pullay stress =        0.00 kB
 VOLUME and BASIS-vectors are now :
 -----------------------------------------------------------------------------
  energy-cutoff  :      600.00
  volume of cell :      651.20
      direct lattice vectors                 reciprocal lattice vectors
     0.000000000  0.000000000  7.606313179     0.000000000  0.000000000  0.131469738
     9.252721203  0.000000000  0.000000000     0.108076314  0.000000000  0.000000000
     0.000000000  9.252721203  0.000000000     0.000000000  0.108076314  0.000000000
  length of vectors
     7.606313179  9.252721203  9.252721203     0.131469738  0.108076314  0.108076314

VASP's OUTCAR for ScTl3Cl6, relaxed in r2SCAN+D3(BJ)
  FREE ENERGIE OF THE ION-ELECTRON SYSTEM (eV)
  ---------------------------------------------------
  free  energy   TOTEN  =      -455.60923616 eV
  energy  without entropy=     -455.60923616  energy(sigma->0) =     -455.60923616
 Edisp (eV)   -2.34271
  in kB      -1.16804    -1.16804    -1.18832    -0.00000     0.00000     0.00000
  external pressure =       -1.17 kB  Pullay stress =        0.00 kB
 VOLUME and BASIS-vectors are now :
 -----------------------------------------------------------------------------
  energy-cutoff  :      600.00
  volume of cell :      549.32
      direct lattice vectors                 reciprocal lattice vectors
     0.000000000  0.000000000  7.187575976     0.000000000  0.000000000  0.139128964
     8.742233801  0.000000000  0.000000000     0.114387240  0.000000000  0.000000000
     0.000000000  8.742233801  0.000000000     0.000000000  0.114387240  0.000000000
  length of vectors
     7.187575976  8.742233801  8.742233801     0.139128964  0.114387240  0.114387240

VASP's OUTCAR for ScTl3Cl6, relaxed in r2SCAN+D4
  FREE ENERGIE OF THE ION-ELECTRON SYSTEM (eV)
  ---------------------------------------------------
  free  energy   TOTEN  =      -455.40353963 eV
  energy  without entropy=     -455.40353963  energy(sigma->0) =     -455.40353963
  Edisp (eV):   -2.12278
  in kB      -1.78517    -1.78517    -1.97841    -0.00000     0.00000     0.00000
  external pressure =       -1.85 kB  Pullay stress =        0.00 kB
 VOLUME and BASIS-vectors are now :
 -----------------------------------------------------------------------------
  energy-cutoff  :      600.00
  volume of cell :      556.98
      direct lattice vectors                 reciprocal lattice vectors
     0.000000000  0.000000000  7.241455442     0.000000000  0.000000000  0.138093786
     8.770112064  0.000000000  0.000000000     0.114023629  0.000000000  0.000000000
     0.000000000  8.770112064  0.000000000     0.000000000  0.114023629  0.000000000
  length of vectors
     7.241455442  8.770112064  8.770112064     0.138093786  0.114023629  0.114023629

VASP's OUTCAR for Tl3FeBr5, relaxed in r2SCAN+D3(BJ)
  FREE ENERGIE OF THE ION-ELECTRON SYSTEM (eV)
  ---------------------------------------------------
  free  energy   TOTEN  =      -500.86090848 eV
  energy  without entropy=     -500.86090848  energy(sigma->0) =     -500.86090848
 Edisp (eV)   -2.24890
  in kB      -2.27512    -2.27512    -2.20535     0.00000     0.00000    -0.00000
  external pressure =       -2.25 kB  Pullay stress =        0.00 kB
 VOLUME and BASIS-vectors are now :
 -----------------------------------------------------------------------------
  energy-cutoff  :      600.00
  volume of cell :      566.84
      direct lattice vectors                 reciprocal lattice vectors
    -8.598871121  0.000000000 -0.000000000    -0.116294335 -0.000000000 -0.065221481
    -0.000000000  8.598871121 -0.000000000     0.000000000  0.116294335 -0.065221481
     4.299435561 -4.299435561 -7.666185948     0.000000000  0.000000000 -0.130442962
  length of vectors
     8.598871121  8.598871121  9.784717639     0.133334969  0.133334969  0.130442962

VASP's OUTCAR for Tl3FeBr5, relaxed in r2SCAN+D4
  FREE ENERGIE OF THE ION-ELECTRON SYSTEM (eV)
  ---------------------------------------------------
  free  energy   TOTEN  =      -500.59450188 eV
  energy  without entropy=     -500.59450188  energy(sigma->0) =     -500.59450188
  Edisp (eV):   -1.95372
  in kB      -3.30504    -3.30504    -3.26305     0.00000     0.00000    -0.00000
  external pressure =       -3.29 kB  Pullay stress =        0.00 kB
 VOLUME and BASIS-vectors are now :
 -----------------------------------------------------------------------------
  energy-cutoff  :      600.00
  volume of cell :      584.08
      direct lattice vectors                 reciprocal lattice vectors
    -8.718315832  0.000000000 -0.000000000    -0.114701052 -0.000000000 -0.065067379
    -0.000000000  8.718315832 -0.000000000     0.000000000  0.114701052 -0.065067379
     4.359157916 -4.359157916 -7.684342129     0.000000000  0.000000000 -0.130134758
  length of vectors
     8.718315832  8.718315832  9.851580047     0.131871510  0.131871510  0.130134758

VASP's OUTCAR for Tl3FeBr5, relaxed in r2SCAN+rVV10
  FREE ENERGIE OF THE ION-ELECTRON SYSTEM (eV)
  ---------------------------------------------------
  free  energy   TOTEN  =      -492.4199314981 eV
  energy  without entropy=     -492.4199314981  energy(sigma->0) =     -492.41993150
  in kB       -2.3968080     -2.3968080     -2.2594129      0.0000000      0.0000000      0.0000000
  external PRESSURE =      -2.3510097 kB  Pullay stress =       0.0000000 kB
 VOLUME and BASIS-vectors are now :
 -----------------------------------------------------------------------------
  energy-cutoff  :      600.00
  volume of cell :      560.52
      direct lattice vectors                 reciprocal lattice vectors
    -8.548597564  0.000000000 -0.000000000    -0.116978252  0.000000000 -0.065187623
     0.000000000  8.548597564  0.000000000     0.000000000  0.116978252 -0.065187623
     4.274298782 -4.274298782 -7.670167654     0.000000000  0.000000000 -0.130375247
  length of vectors
     8.548597564  8.548597564  9.765793977     0.133915412  0.133915412  0.130375247

VASP's OUTCAR for Br2 gas, relaxed in r2SCAN+D3(BJ)
  FREE ENERGIE OF THE ION-ELECTRON SYSTEM (eV)
  ---------------------------------------------------
  free  energy   TOTEN  =       -26.17128034 eV
  energy  without entropy=      -26.17128034  energy(sigma->0) =      -26.17128034
 Edisp (eV)   -0.00913
  in kB       0.00141     0.00018    -0.00228     0.00012    -0.00093     0.00048
  external pressure =       -0.00 kB  Pullay stress =        0.00 kB
 VOLUME and BASIS-vectors are now :
 -----------------------------------------------------------------------------
  energy-cutoff  :      600.00
  volume of cell :     1939.17
      direct lattice vectors                 reciprocal lattice vectors
    12.129760000  0.000000000  0.000000000     0.082441862 -0.000000000 -0.000000000
     0.000000000 12.331460000 -0.000000000     0.000000000  0.081093399  0.000000000
     0.000000000 -0.000000000 12.964280000     0.000000000  0.000000000  0.077135020
  length of vectors
    12.129760000 12.331460000 12.964280000     0.082441862  0.081093399  0.077135020

VASP's OUTCAR for Br2 gas, relaxed in r2SCAN+D4
  FREE ENERGIE OF THE ION-ELECTRON SYSTEM (eV)
  ---------------------------------------------------
  free  energy   TOTEN  =       -26.17000990 eV
  energy  without entropy=      -26.17000990  energy(sigma->0) =      -26.17000990
  Edisp (eV):   -0.00786
  in kB       0.00147     0.00021    -0.00237     0.00011    -0.00091     0.00046
  external pressure =       -0.00 kB  Pullay stress =        0.00 kB
 VOLUME and BASIS-vectors are now :
 -----------------------------------------------------------------------------
  energy-cutoff  :      600.00
  volume of cell :     1939.17
      direct lattice vectors                 reciprocal lattice vectors
    12.129760000  0.000000000  0.000000000     0.082441862 -0.000000000 -0.000000000
     0.000000000 12.331460000 -0.000000000    -0.000000000  0.081093399  0.000000000
     0.000000000 -0.000000000 12.964280000    -0.000000000  0.000000000  0.077135020
  length of vectors
    12.129760000 12.331460000 12.964280000     0.082441862  0.081093399  0.077135020

VASP's OUTCAR for Br2 gas, relaxed in r2SCAN+rVV10
  FREE ENERGIE OF THE ION-ELECTRON SYSTEM (eV)
  ---------------------------------------------------
  free  energy   TOTEN  =       -25.5265711902 eV
  energy  without entropy=      -25.5265711902  energy(sigma->0) =      -25.52657119
  in kB        0.0020692      0.0021588      0.0038615     -0.0007056      0.0021013     -0.0010918
  external PRESSURE =       0.0026965 kB  Pullay stress =       0.0000000 kB
 VOLUME and BASIS-vectors are now :
 -----------------------------------------------------------------------------
  energy-cutoff  :      600.00
  volume of cell :     1939.17
      direct lattice vectors                 reciprocal lattice vectors
    12.129760000  0.000000000  0.000000000     0.082441862 -0.000000000 -0.000000000
     0.000000000 12.331460000 -0.000000000     0.000000000  0.081093399  0.000000000
     0.000000000 -0.000000000 12.964280000     0.000000000  0.000000000  0.077135020
  length of vectors
    12.129760000 12.331460000 12.964280000     0.082441862  0.081093399  0.077135020
